# A search for the easiest hydrolysis for S2: Pd2SCl6

Its self-consistent runs, the preliminary ones and those for corrections included. Energies and band edges depend on the cutoff and k-points, and different programs and functionals share no zero
| Program | Functional | Cutoff (eV) | Cell | Å³/atom | k-points | Energy (eV) | Pressure (GPa) | Largest force (eV/Å) |
| --- | --- | --- | --- | --- | --- | --- | --- | --- |
| VASP | r2scan+rvv10 (spin) | 500 | Pd4Cl12 | 22.965 | 8 | −163.39040 |  | 0.1350 |
| VASP | r2scan+rvv10 | 600 | Pd4Cl12 | 22.005 | 8 | −163.50914 | 0.008 | 0.0226 |
| VASP | r2scan+rvv10 | 600 | Pd4Cl12 | 22.005 | 34 | −163.50236 | 0.116 | 0.0258 |
| VASP | r2scan+rvv10 | 600 | Pd4Cl12 | 22.005 | 22 | −163.50600 | 0.112 | 0.0243 |
| VASP | r2scan+rvv10 (spin) | 500 | S8Cl8 | 29.700 | 7 | −112.47237 |  | 0.0661 |
| VASP | r2scan+rvv10 | 600 | S8Cl8 | 26.395 | 6 | −112.66416 | 0.005 | 0.0135 |
| VASP | r2scan+rvv10 | 600 | S8Cl8 | 26.395 | 20 | −112.66471 | 0.078 | 0.0139 |
| VASP | r2scan+rvv10 (spin) | 500 | Pd2S2Cl2 | 23.618 | 26 | −72.41233 |  | 0.1778 |
| VASP | r2scan+rvv10 | 600 | Pd2S2Cl2 | 20.806 | 26 | −72.57368 | −0.013 | 0.0114 |
| VASP | r2scan+rvv10 | 600 | Pd2S2Cl2 | 20.764 | 26 | −72.57364 | 0.024 | 0.0024 |
| VASP | r2scan+rvv10 | 600 | Pd2S2Cl2 | 20.764 | 100 | −72.57610 | 0.114 | 0.0068 |
| VASP | r2scan+rvv10 | 600 | Pd2S2Cl2 | 20.764 | 91 | −72.57614 | 0.126 | 0.0068 |
| VASP | r2scan+rvv10 | 600 | O1H2 | 650.000 | 1 | −15.06425 | −0.002 | 0.0013 |
| VASP | r2scan+rvv10 | 600 | O1H2 | 650.000 | 1 | −15.06427 | −0.002 | 0.0012 |
| VASP | r2scan+rvv10 | 600 | Cl1H1 | 975.000 | 1 | −10.09777 | −0.000 | 0.0006 |
| VASP | r2scan+rvv10 | 600 | Cl1H1 | 975.000 | 1 | −10.09776 | −0.000 | 0.0006 |
| VASP | r2scan+rvv10 (spin) | 500 | Pd2Cl4 | 23.257 | 14 | −69.23004 |  | 0.0046 |
| VASP | r2scan+rvv10 | 600 | Pd2Cl4 | 21.706 | 14 | −69.29580 | −0.017 | 0.0032 |
| VASP | r2scan+rvv10 | 600 | Pd2Cl4 | 21.706 | 64 | −69.29589 | 0.092 | 0.0048 |
| VASP | r2scan+rvv10 | 600 | Pd2Cl4 | 21.706 | 52 | −69.29586 | 0.091 | 0.0048 |
| VASP | r2scan+rvv10 (spin) | 500 | O4S4Cl8 | 28.822 | 6 | −110.94117 |  | 0.1749 |
| VASP | r2scan+rvv10 | 600 | O4S4Cl8 | 22.857 | 5 | −111.39359 | −0.051 | 0.0427 |
| VASP | r2scan+rvv10 | 600 | O4S4Cl8 | 22.826 | 6 | −111.38466 | 0.002 | 0.0148 |
| VASP | r2scan+rvv10 | 600 | O4S4Cl8 | 22.826 | 22 | −111.38472 | 0.063 | 0.0146 |
